# A search for the whole electrode reaction for F1-1: Ti6Sn2PbBr36

Its self-consistent runs, the preliminary ones and those for corrections included. Energies and band edges depend on the cutoff and k-points, and different programs and functionals share no zero
| Program | Functional | Cutoff (eV) | Cell | Å³/atom | k-points | Energy (eV) | Pressure (GPa) | Largest force (eV/Å) |
| --- | --- | --- | --- | --- | --- | --- | --- | --- |
| VASP | r2scan+rvv10 (spin) | 500 | Pb4Br8 | 31.817 | 8 | −339.42451 |  | 0.0451 |
| VASP | r2scan+rvv10 | 600 | Pb4Br8 | 30.312 | 6 | −339.47095 | 0.033 | 0.0109 |
| VASP | r2scan+rvv10 | 600 | Pb4Br8 | 30.312 | 18 | −339.50761 | −0.004 | 0.0193 |
| VASP | r2scan+rvv10 (spin) | 500 | Sn4Br16 | 39.687 | 5 | −321.05590 |  | 0.0317 |
| VASP | r2scan+rvv10 | 600 | Sn4Br16 | 35.707 | 4 | −321.23352 | 0.044 | 0.0180 |
| VASP | r2scan+rvv10 | 600 | Sn4Br16 | 35.707 | 13 | −321.25049 | 0.040 | 0.0209 |
| VASP | r2scan+rvv10 (spin) | 500 | Ti8Br32 | 38.163 | 2 | −590.49854 |  | 0.1229 |
| VASP | r2scan+rvv10 | 600 | Ti8Br32 | 34.184 | 2 | −590.97671 | −0.008 | 0.0017 |
| VASP | r2scan+rvv10 | 600 | Ti8Br32 | 34.184 | 4 | −590.97827 | 0.026 | 0.0019 |
| VASP | r2scan+rvv10 (spin) | 500 | Li1Br1 | 20.878 | 10 | −20.60768 |  | 0.0000 |
| VASP | r2scan+rvv10 | 600 | Li1Br1 | 20.242 | 8 | −20.60864 | 0.021 | 0.0000 |
| VASP | r2scan+rvv10 | 600 | Li1Br1 | 20.242 | 29 | −20.61835 | −0.082 | 0.0000 |
| VASP | r2scan+rvv10 (spin) | 500 | Li30Pb8 | 19.322 | 3 | −579.78256 |  | 0.0607 |
| VASP | r2scan+rvv10 | 600 | Li30Pb8 | 19.120 | 4 | −580.10909 | 0.016 | 0.0137 |
| VASP | r2scan+rvv10 | 600 | Li30Pb8 | 19.120 | 8 | −580.08056 | −0.078 | 0.0127 |
| VASP | r2scan+rvv10 (spin) | 500 | Li30Sn8 | 18.597 | 3 | −331.44023 |  | 0.0499 |
| VASP | r2scan+rvv10 | 600 | Li30Sn8 | 18.605 | 4 | −331.71199 | 0.066 | 0.0054 |
| VASP | r2scan+rvv10 | 600 | Li30Sn8 | 18.605 | 8 | −331.67441 | −0.014 | 0.0122 |
| VASP | r2scan+rvv10 (spin) | 500 | Ti3 | 17.185 | 16 | −44.64643 |  | 0.0000 |
| VASP | r2scan+rvv10 | 600 | Ti3 | 16.887 | 25 | −44.69181 | 0.173 | 0.0000 |
| VASP | r2scan+rvv10 (spin) | 500 | Ti3 | 16.887 | 48 | −44.66066 |  | 0.0000 |
| VASP | r2scan+rvv10 | 500 | Ti3 | 16.887 | 48 | −44.66066 |  | 0.0000 |
| VASP | r2scan+rvv10 | 600 | Ti3 | 16.887 | 190 | −44.70477 | −0.005 | 0.0000 |
| VASP | r2scan+rvv10 (spin) | 500 | Li7Pb2 | 18.261 | 7 | −142.82864 |  | 0.0860 |
| VASP | r2scan+rvv10 | 600 | Li7Pb2 | 18.222 | 12 | −143.01987 | 0.020 | 0.0057 |
| VASP | r2scan+rvv10 | 600 | Li7Pb2 | 18.222 | 44 | −142.94911 | −0.068 | 0.0198 |
| VASP | r2scan+rvv10 (spin) | 500 | Ti6Sn2 | 17.799 | 6 | −140.80090 |  | 0.0000 |
| VASP | r2scan+rvv10 (spin) | 600 | Ti6Sn2 | 17.841 | 8 | −140.84074 | −0.021 | 0.0000 |
| VASP | r2scan+rvv10 | 500 | Ti6Sn2 | 17.841 | 19 | −140.57089 |  | 0.0000 |
| VASP | r2scan+rvv10 (spin) | 500 | Ti6Sn2 | 17.841 | 19 | −140.69584 |  | 0.0000 |
| VASP | r2scan+rvv10 (spin) | 500 | Ti6Sn2 | 17.841 | 35 | −140.59447 |  | 0.0419 |
| VASP | r2scan+rvv10 (spin) | 500 | Ti12Sn4 | 17.841 | 24 | −281.26601 |  | 0.2298 |
| VASP | r2scan+rvv10 (spin) | 600 | Ti6Sn2 | 17.841 | 28 | −140.80191 | 0.281 | 0.0000 |
